# Thermal conductivity of the lattice: NaZn6Cu6Ag5I24, polymorph S892

The nominal charges in NaZn6Cu6Ag5I24 are Na +1, Zn +2, Cu +1, Ag +1 and I -1.

Thermal conductivity of the lattice of polymorph S892, from three-phonon and isotope scattering in the learned potential (phono3py, relaxation times, with the terms between branches)
| T (K) | Mean over directions (W/(m K)) | Share from coherence between branches |
| --- | --- | --- |
| 100 | 0.855 | 8% |
| 200 | 0.471 | 22% |
| 300 | 0.360 | 32% |
| 600 | 0.256 | 53% |
| 900 | 0.226 | 64% |

At 300 K, in W/(m K)
| Mean | Error bar | Along a | Along b | Along c | Mean with 30 nm grains |
| --- | --- | --- | --- | --- | --- |
| 0.36 | ±0.15 | 0.332 | 0.409 | 0.341 | 0.257 |

Sources of the error bar of S892, added in quadrature
| Source | Arithmetic | Change (W/(m K)) |
| --- | --- | --- |
| Mesh, carried on to an endless one | (0.360 − 0.325)/(∛(90/48) − 1) | 0.150 |
| Range of the constants | 0.304 − 0.325 | −0.021 |

Diffusivity κ/C and effusivity √(κC) of S892, from the mean conductivity and the harmonic heat capacity
| T (K) | κ (W/(m K)) | C (MJ/(m³ K)) | Diffusivity (mm²/s) | Effusivity (W √s/(m² K)) |
| --- | --- | --- | --- | --- |
| 100 | 0.855 | 1.05 | 0.811 | 950 |
| 300 | 0.360 | 1.24 | 0.290 | 670 |
| 600 | 0.256 | 1.26 | 0.204 | 570 |

The modes of S892 at 300 K, with medians weighted by the heat carried as particles
| Median frequency (THz) | Speed (km/s) | Lifetime (ps) | Mean free path (nm) |
| --- | --- | --- | --- |
| 0.5 | 1.12 | 21 | 23 |

Anharmonicity of S892
| T (K) | Width ÷ frequency, capped at 100%, mean by heat capacity | Heat capacity in overdamped modes | Anharmonic share of the rms force |
| --- | --- | --- | --- |
| 100 | 1.2% | 0.0% | 22% |
| 300 | 3.7% | 0.0% | 38% |
| 600 | 7.4% | 0.0% | 49% |

Limits and warnings
The bar is the mean's alone, and covers the mesh and the range of the third-order constants, but those constants weren't tested against DFT for S892. It doesn't cover the harmonic supercell's size, four-phonon scattering, the shift of frequencies with temperature or defects, which may matter more.
In S892 49% of the rms force at 600 K isn't harmonic, so its values at that temperature and above are rough.
For Cu in S892 50% of the rms force isn't harmonic at 300 K, so that element's motion is rough from there.
No separate long-range electric term is added to the phonons, so the splitting of longitudinal from transverse optical modes is missing at Γ and rough near it.
The values are for a perfect crystal, and assume that the phase survives at each temperature.

Wall time and hardware
The test of anharmonicity, the third-order constants and phono3py's three runs, in the learned potential, for S892 (42 atoms in the cell): 881 s on one H100 and 20 CPU cores, both shared with up to five other calculations.


The mesh misses the longest sound waves, which its part of the bar doesn't cover. In other structures that left the conductivity
  too low as a rule, most of all when cold. The Lorentzian lines also overstate the terms between branches, by up to 2% of the
  mean at 300 K in a rough test with damped oscillators, and by more when hot.